# Ordering by a cluster expansion and Monte Carlo: Si3SnHgSe9

DFT here is VASP in r²SCAN+rVV10.

## The cells

The lattice of Si3SnHgSe9 (F1), in its primitive cell (Å, degrees and fractional coordinates), with the shared sites' fillings Si 0.75, Sn 0.25
P-1; a 7.415, b 7.707, c 15.543, α 92.0, β 99.7, γ 118.1
Se 0.890 0.477 0.784
Se 0.110 0.523 0.216
Se 0.223 0.310 0.425
Se 0.127 0.784 0.004
Se 0.777 0.690 0.575
Se 0.873 0.216 0.996
Se 0.701 0.344 0.363
Se 0.526 0.484 0.128
Se 0.299 0.656 0.637
Se 0.474 0.516 0.872
Se 0.051 0.993 0.200
Se 0.653 0.817 0.362
Se 0.425 0.982 0.831
Se 0.347 0.183 0.638
Se 0.824 0.195 0.580
Se 0.176 0.805 0.420
Se 0.949 0.007 0.800
Se 0.575 0.018 0.169
Si/Sn 0.173 0.338 0.569
Si/Sn 0.085 0.803 0.854
Si/Sn 0.827 0.662 0.431
Si/Sn 0.915 0.197 0.146
Si/Sn 0.945 0.519 0.642
Hg 0.250 0.501 0.988
Si/Sn 0.055 0.481 0.358
Hg 0.750 0.499 0.012
Si/Sn 0.298 0.198 0.786
Si/Sn 0.701 0.802 0.214

The last line of VASP's OSZICAR on the fine mesh, in eV for the primitive cell
F1-1, 28 atoms: 1 F= -.46499681E+03 E0= -.46499681E+03  d E =-.263686E-53
F1-2, 56 atoms: 1 F= -.92984682E+03 E0= -.92984682E+03  d E =-.360817E-28
O3, 56 atoms: 1 F= -.92978026E+03 E0= -.92978026E+03  d E =-.493177E-12
O4, 28 atoms: 1 F= -.46486169E+03 E0= -.46486169E+03  d E =-.196828E-27
F1-15, 56 atoms: 1 F= -.92964162E+03 E0= -.92964162E+03  d E =-.621506E-25
F1-60, 56 atoms: 1 F= -.92952023E+03 E0= -.92952023E+03  d E =-.414703E-17
O7, 28 atoms: 1 F= -.46473894E+03 E0= -.46473894E+03  d E =-.106729E-46
O8, 28 atoms: 1 F= -.46469957E+03 E0= -.46469957E+03  d E =-.120159E-57
O9, 28 atoms: 1 F= -.46467165E+03 E0= -.46467165E+03  d E =-.194696E-29
O10, 28 atoms: 1 F= -.46464743E+03 E0= -.46464743E+03  d E =-.494344E-49
O11, 28 atoms: 1 F= -.46461548E+03 E0= -.46461548E+03  d E =-.159156E-38
O12, 28 atoms: 1 F= -.46455886E+03 E0= -.46455886E+03  d E =-.103723E-27
F1-SQS, 56 atoms: 1 F= -.92903322E+03 E0= -.92903322E+03  d E =-.412969E-30
O14, 28 atoms: 1 F= -.46438085E+03 E0= -.46438085E+03  d E =-.296221E-31

Orderings in DFT, in meV per atom from the lowest. Those without an earlier name are named O with their rank
| Ordering | Atoms | Space group | Volume (Å³/atom) | Gap in r²SCAN+rVV10 (eV) | DFT | Predicted with it left out |
| --- | --- | --- | --- | --- | --- | --- |
| F1-1 | 28 | P-1 | 28.15 | 1.506 | 0.00 | 0.97 |
| F1-2 | 56 | P1 | 27.91 | 1.493 | 2.62 | 2.33 |
| O3 | 56 | P1 | 27.89 | 1.533 | 3.81 | 3.71 |
| O4 | 28 | P1 | 28.25 | 1.566 | 4.83 | 4.95 |
| F1-15 | 56 | P1 | 28.01 | 1.570 | 6.29 | 5.94 |
| F1-60 | 56 | P1 | 28.36 | 1.653 | 8.45 | 9.14 |
| O7 | 28 | P1 | 28.38 | 1.583 | 9.21 | 8.37 |
| O8 | 28 | P1 | 28.49 | 1.615 | 10.62 | 10.07 |
| O9 | 28 | P1 | 28.41 | 1.574 | 11.61 | 11.78 |
| O10 | 28 | P1 | 28.41 | 1.641 | 12.48 | 11.95 |
| O11 | 28 | P1 | 28.44 | 1.767 | 13.62 | 15.13 |
| O12 | 28 | P-1 | 28.88 | 1.797 | 15.64 | 15.76 |
| F1-SQS | 56 | P1 | 28.22 | 1.628 | 17.15 | 16.91 |
| O14 | 28 | P1 | 28.62 | 1.690 | 22.00 | 22.18 |

## The lowest new orderings as DFT relaxed them

O4: a 7.572, b 7.863, c 15.702, α 91.4, β 99.7, γ 120.1
Se 0.901 0.488 0.780
Se 0.116 0.525 0.204
Se 0.224 0.300 0.439
Se 0.139 0.780 0.994
Se 0.791 0.678 0.579
Se 0.857 0.205 0.998
Se 0.678 0.351 0.364
Se 0.514 0.462 0.118
Se 0.299 0.659 0.634
Se 0.466 0.500 0.863
Se 0.068 0.026 0.198
Se 0.651 0.811 0.377
Se 0.422 0.990 0.825
Se 0.337 0.194 0.644
Se 0.828 0.202 0.584
Se 0.166 0.826 0.422
Se 0.956 0.997 0.802
Se 0.587 0.039 0.172
Si 0.171 0.342 0.576
Si 0.092 0.805 0.849
Si 0.826 0.662 0.436
Si 0.915 0.200 0.144
Si 0.956 0.521 0.641
Hg 0.225 0.460 0.972
Sn 0.059 0.479 0.359
Hg 0.767 0.521 0.014
Si 0.293 0.191 0.785
Sn 0.696 0.790 0.219
Energy 4.83 meV per atom.

O7: a 7.510, b 7.838, c 15.654, α 91.9, β 100.5, γ 117.7
Se 0.901 0.479 0.786
Se 0.103 0.503 0.216
Se 0.218 0.323 0.425
Se 0.119 0.784 1.000
Se 0.789 0.685 0.592
Se 0.885 0.223 0.001
Se 0.708 0.332 0.355
Se 0.545 0.509 0.135
Se 0.291 0.646 0.639
Se 0.480 0.529 0.879
Se 0.043 0.996 0.198
Se 0.648 0.835 0.348
Se 0.410 0.957 0.832
Se 0.333 0.183 0.625
Se 0.832 0.207 0.580
Se 0.192 0.797 0.412
Se 0.926 0.975 0.805
Se 0.580 0.019 0.159
Si 0.168 0.344 0.565
Si 0.082 0.795 0.853
Sn 0.824 0.667 0.434
Si 0.913 0.194 0.145
Si 0.953 0.516 0.646
Hg 0.260 0.520 0.998
Si 0.051 0.479 0.355
Hg 0.751 0.493 0.014
Sn 0.288 0.200 0.783
Si 0.708 0.818 0.210
Energy 9.21 meV per atom.

O8: a 7.492, b 7.835, c 15.654, α 92.2, β 100.4, γ 117.0
Se 0.898 0.497 0.781
Se 0.137 0.544 0.230
Se 0.217 0.324 0.431
Se 0.111 0.784 0.993
Se 0.786 0.677 0.578
Se 0.876 0.221 0.985
Se 0.720 0.367 0.361
Se 0.511 0.461 0.115
Se 0.294 0.647 0.641
Se 0.450 0.489 0.859
Se 0.067 0.977 0.205
Se 0.666 0.820 0.379
Se 0.410 0.979 0.827
Se 0.333 0.182 0.639
Se 0.833 0.209 0.582
Se 0.176 0.804 0.430
Se 0.951 0.006 0.794
Se 0.563 0.019 0.169
Si 0.170 0.342 0.571
Si 0.083 0.810 0.848
Si 0.838 0.665 0.439
Sn 0.927 0.202 0.147
Si 0.955 0.520 0.643
Hg 0.247 0.512 0.981
Si 0.064 0.497 0.366
Hg 0.738 0.486 0.997
Si 0.283 0.184 0.781
Sn 0.694 0.781 0.219
Energy 10.62 meV per atom.

O9: a 7.488, b 7.922, c 15.561, α 92.4, β 100.4, γ 117.7
Se 0.890 0.485 0.779
Se 0.127 0.538 0.224
Se 0.217 0.328 0.423
Se 0.121 0.791 0.996
Se 0.790 0.676 0.574
Se 0.870 0.233 0.986
Se 0.717 0.359 0.361
Se 0.535 0.502 0.135
Se 0.295 0.640 0.639
Se 0.476 0.530 0.875
Se 0.043 0.964 0.207
Se 0.671 0.812 0.365
Se 0.405 0.957 0.828
Se 0.335 0.182 0.622
Se 0.832 0.204 0.578
Se 0.180 0.801 0.426
Se 0.920 0.977 0.798
Se 0.561 0.991 0.176
Si 0.168 0.340 0.563
Si 0.076 0.799 0.848
Si 0.839 0.661 0.433
Sn 0.919 0.194 0.146
Si 0.952 0.514 0.640
Hg 0.251 0.517 0.991
Si 0.060 0.495 0.361
Hg 0.757 0.516 0.016
Sn 0.287 0.201 0.780
Si 0.706 0.802 0.220
Energy 11.61 meV per atom.

O10: a 7.546, b 7.840, c 15.663, α 91.5, β 100.5, γ 118.3
Se 0.907 0.489 0.789
Se 0.113 0.513 0.218
Se 0.213 0.321 0.431
Se 0.131 0.782 0.998
Se 0.784 0.681 0.596
Se 0.877 0.217 0.999
Se 0.709 0.337 0.354
Se 0.521 0.464 0.118
Se 0.287 0.653 0.638
Se 0.459 0.493 0.861
Se 0.068 0.018 0.197
Se 0.642 0.833 0.365
Se 0.417 0.984 0.827
Se 0.326 0.186 0.640
Se 0.826 0.207 0.584
Se 0.192 0.802 0.415
Se 0.957 0.003 0.804
Se 0.584 0.040 0.159
Si 0.163 0.345 0.571
Si 0.093 0.807 0.853
Sn 0.826 0.665 0.441
Si 0.919 0.202 0.146
Si 0.952 0.518 0.649
Hg 0.242 0.483 0.980
Si 0.054 0.483 0.358
Hg 0.756 0.502 0.005
Si 0.286 0.186 0.783
Sn 0.698 0.794 0.212
Energy 12.48 meV per atom.

O11: a 7.587, b 7.755, c 15.765, α 91.3, β 99.8, γ 118.7
Se 0.908 0.493 0.785
Se 0.102 0.502 0.202
Se 0.237 0.296 0.446
Se 0.125 0.783 0.997
Se 0.790 0.692 0.590
Se 0.872 0.210 0.994
Se 0.678 0.314 0.360
Se 0.532 0.497 0.128
Se 0.296 0.667 0.636
Se 0.469 0.505 0.869
Se 0.030 0.989 0.197
Se 0.629 0.820 0.343
Se 0.421 0.988 0.834
Se 0.347 0.201 0.652
Se 0.840 0.213 0.588
Se 0.187 0.819 0.413
Se 0.964 0.010 0.805
Se 0.574 0.014 0.156
Si 0.180 0.349 0.580
Si 0.093 0.809 0.853
Sn 0.815 0.663 0.431
Si 0.905 0.186 0.138
Si 0.959 0.531 0.646
Hg 0.244 0.490 0.983
Sn 0.057 0.459 0.357
Hg 0.757 0.509 0.014
Si 0.298 0.197 0.792
Si 0.692 0.805 0.205
Energy 13.62 meV per atom.

O12: a 7.500, b 7.765, c 15.743, α 91.2, β 101.6, γ 115.0
Se 0.907 0.512 0.788
Se 0.093 0.488 0.212
Se 0.226 0.303 0.417
Se 0.102 0.778 0.002
Se 0.774 0.698 0.582
Se 0.899 0.222 0.998
Se 0.714 0.321 0.355
Se 0.555 0.513 0.129
Se 0.285 0.679 0.644
Se 0.445 0.488 0.870
Se 0.036 0.981 0.199
Se 0.631 0.824 0.337
Se 0.421 0.978 0.853
Se 0.369 0.177 0.662
Se 0.825 0.228 0.591
Se 0.175 0.773 0.408
Se 0.964 0.019 0.801
Se 0.579 0.023 0.146
Sn 0.189 0.347 0.573
Si 0.090 0.814 0.858
Sn 0.811 0.653 0.426
Si 0.911 0.187 0.141
Si 0.952 0.539 0.648
Hg 0.259 0.517 1.000
Si 0.048 0.461 0.351
Hg 0.741 0.484 0.999
Si 0.298 0.186 0.797
Si 0.703 0.815 0.202
Energy 15.64 meV per atom.

O14: a 7.561, b 7.830, c 15.650, α 92.1, β 100.2, γ 117.5
Se 0.868 0.470 0.789
Se 0.102 0.499 0.222
Se 0.213 0.317 0.427
Se 0.134 0.775 0.021
Se 0.762 0.704 0.556
Se 0.881 0.211 0.005
Se 0.704 0.344 0.362
Se 0.542 0.504 0.133
Se 0.308 0.651 0.638
Se 0.468 0.503 0.872
Se 0.043 0.989 0.202
Se 0.655 0.808 0.350
Se 0.442 0.009 0.829
Se 0.348 0.196 0.640
Se 0.835 0.184 0.574
Se 0.158 0.787 0.416
Se 0.967 0.041 0.791
Se 0.588 0.020 0.167
Si 0.173 0.342 0.569
Sn 0.090 0.816 0.862
Si 0.820 0.657 0.421
Si 0.916 0.189 0.151
Sn 0.931 0.525 0.637
Hg 0.244 0.484 0.987
Si 0.042 0.471 0.360
Hg 0.755 0.498 0.016
Si 0.305 0.205 0.783
Si 0.708 0.809 0.210
Energy 22.00 meV per atom.

## Every temperature

Canonical Monte Carlo (mchammer), cooling 16 boxes of 6×6×6 cells with 1728 shared sites, for about 123 kept sweeps at each temperature. Energies are from the lowest ordering in DFT, and ± is the standard error over the boxes. Vibrations are left out. The random limit has 14.10 meV per atom (± 0.40 over refits, for its height over the lowest ordering's fitted energy), and an entropy of 0.1607 k per atom, from which the rest is integrated. Its error grows on cooling, and can take it below zero
| T (K) | Energy (meV/atom) | Heat capacity (k per shared site) | Entropy (k/atom) | Free energy (meV/atom) |
| --- | --- | --- | --- | --- |
| 40000 | 13.88 ± 0.01 | 0.000 ± 0.000 | 0.1606 | −539.82 |
| 16000 | 13.48 ± 0.01 | 0.002 ± 0.000 | 0.1604 | −207.72 |
| 9000 | 12.97 ± 0.01 | 0.005 ± 0.000 | 0.1599 | −111.06 |
| 6000 | 12.35 ± 0.01 | 0.013 ± 0.001 | 0.1589 | −69.82 |
| 4000 | 11.47 ± 0.01 | 0.025 ± 0.001 | 0.1568 | −42.58 |
| 3000 | 10.65 ± 0.02 | 0.042 ± 0.002 | 0.1540 | −29.17 |
| 2400 | 9.87 ± 0.01 | 0.065 ± 0.003 | 0.1506 | −21.28 |
| 2000 | 9.11 ± 0.01 | 0.090 ± 0.005 | 0.1466 | −16.15 |
| 1700 | 8.41 ± 0.01 | 0.109 ± 0.004 | 0.1422 | −12.42 |
| 1450 | 7.63 ± 0.01 | 0.121 ± 0.006 | 0.1364 | −9.41 |
| 1200 | 6.66 ± 0.01 | 0.182 ± 0.009 | 0.1278 | −6.56 |
| 1050 | 5.98 ± 0.01 | 0.206 ± 0.007 | 0.1208 | −4.95 |
| 900 | 5.13 ± 0.01 | 0.232 ± 0.009 | 0.1106 | −3.45 |
| 780 | 4.41 ± 0.01 | 0.264 ± 0.009 | 0.1006 | −2.35 |
| 680 | 3.72 ± 0.01 | 0.287 ± 0.009 | 0.0896 | −1.53 |
| 646 | 3.47 ± 0.01 | 0.289 ± 0.007 | 0.0853 | −1.27 |
| 620 | 3.29 ± 0.00 | 0.280 ± 0.006 | 0.0819 | −1.09 |
| 600 | 3.14 ± 0.00 | 0.300 ± 0.006 | 0.0790 | −0.95 |
| 569 | 2.92 ± 0.00 | 0.294 ± 0.007 | 0.0747 | −0.74 |
| 543 | 2.72 ± 0.00 | 0.304 ± 0.006 | 0.0705 | −0.58 |
| 520 | 2.55 ± 0.00 | 0.301 ± 0.007 | 0.0667 | −0.44 |
| 491 | 2.34 ± 0.00 | 0.307 ± 0.010 | 0.0619 | −0.28 |
| 465 | 2.14 ± 0.01 | 0.298 ± 0.009 | 0.0571 | −0.15 |
| 450 | 2.02 ± 0.00 | 0.279 ± 0.009 | 0.0542 | −0.08 |
| 439 | 1.95 ± 0.00 | 0.289 ± 0.010 | 0.0523 | −0.03 |
| 414 | 1.76 ± 0.00 | 0.303 ± 0.012 | 0.0471 | 0.08 |
| 390 | 1.60 ± 0.01 | 0.272 ± 0.009 | 0.0424 | 0.17 |
| 340 | 1.26 ± 0.01 | 0.231 ± 0.010 | 0.0316 | 0.34 |
| 300 | 1.01 ± 0.01 | 0.171 ± 0.013 | 0.0225 | 0.43 |
| 260 | 0.84 ± 0.01 | 0.119 ± 0.013 | 0.0154 | 0.50 |
| 225 | 0.70 ± 0.01 | 0.063 ± 0.008 | 0.0087 | 0.53 |
| 195 | 0.63 ± 0.01 | 0.032 ± 0.009 | 0.0048 | 0.55 |
| 170 | 0.59 ± 0.00 | 0.013 ± 0.002 | 0.0022 | 0.56 |
| 145 | 0.58 ± 0.00 | 0.005 ± 0.002 | 0.0012 | 0.56 |
| 125 | 0.56 ± 0.00 | 0.003 ± 0.002 | 0.0001 | 0.56 |
| 105 | 0.56 ± 0.00 | 0.000 ± 0.000 | −0.0004 | 0.56 |
| 90 | 0.56 ± 0.00 | 0.000 ± 0.000 | −0.0004 | 0.56 |
| 75 | 0.56 ± 0.00 | 0.000 ± 0.000 | −0.0004 | 0.56 |
| 62 | 0.56 ± 0.00 | 0.000 ± 0.000 | −0.0006 | 0.56 |
| 50 | 0.56 ± 0.00 | 0.006 ± 0.006 | −0.0010 | 0.56 |
| 40 | 0.56 ± 0.00 | 0.000 ± 0.000 | −0.0011 | 0.56 |

Order of Si/Sn in those boxes. α is the Warren–Cowley parameter of a shell, with its number of neighbours: negative where unlike neighbours are commoner than by chance. The strongest wave's share of the occupations' variance, and the correlation beyond a quarter of the box along each axis (a root mean square), are near 0 without long-range order. Both leave out the order that comes from each element's preference for kinds of site, which the next table has, so they are also 0 in a crystal that is fully ordered in that way
| T (K) | α at 2.98 Å (0.5) | α at 3.02 Å (0.5) | α at 3.58 Å (0.5) | α at 3.60 Å (0.5) | α at 3.68 Å (0.5) | Strongest wave | Far along a | Far along b | Far along c |
| --- | --- | --- | --- | --- | --- | --- | --- | --- | --- |
| 40000 | 0.005 | −0.011 | 0.000 | 0.012 | −0.016 | 0.020 | 0.03 | 0.03 | 0.02 |
| 16000 | 0.016 | −0.022 | 0.005 | 0.026 | −0.038 | 0.020 | 0.03 | 0.03 | 0.03 |
| 9000 | 0.022 | −0.036 | 0.010 | 0.035 | −0.065 | 0.020 | 0.03 | 0.03 | 0.03 |
| 6000 | 0.056 | −0.062 | 0.015 | 0.064 | −0.109 | 0.020 | 0.02 | 0.03 | 0.03 |
| 4000 | 0.079 | −0.103 | 0.035 | 0.088 | −0.158 | 0.020 | 0.03 | 0.03 | 0.02 |
| 3000 | 0.102 | −0.154 | 0.052 | 0.118 | −0.220 | 0.019 | 0.02 | 0.03 | 0.02 |
| 2400 | 0.141 | −0.210 | 0.080 | 0.144 | −0.280 | 0.019 | 0.03 | 0.02 | 0.03 |
| 2000 | 0.170 | −0.283 | 0.112 | 0.178 | −0.352 | 0.019 | 0.02 | 0.03 | 0.03 |
| 1700 | 0.199 | −0.354 | 0.143 | 0.217 | −0.419 | 0.018 | 0.03 | 0.02 | 0.02 |
| 1450 | 0.235 | −0.432 | 0.176 | 0.250 | −0.496 | 0.018 | 0.02 | 0.03 | 0.02 |
| 1200 | 0.296 | −0.555 | 0.238 | 0.299 | −0.609 | 0.017 | 0.02 | 0.02 | 0.02 |
| 1050 | 0.335 | −0.638 | 0.279 | 0.333 | −0.688 | 0.016 | 0.02 | 0.02 | 0.02 |
| 900 | 0.399 | −0.766 | 0.358 | 0.388 | −0.806 | 0.015 | 0.02 | 0.02 | 0.02 |
| 780 | 0.460 | −0.875 | 0.425 | 0.444 | −0.913 | 0.013 | 0.02 | 0.02 | 0.02 |
| 680 | 0.521 | −0.991 | 0.495 | 0.505 | −1.025 | 0.012 | 0.02 | 0.02 | 0.02 |
| 646 | 0.550 | −1.036 | 0.526 | 0.531 | −1.068 | 0.011 | 0.02 | 0.01 | 0.02 |
| 620 | 0.568 | −1.069 | 0.547 | 0.548 | −1.100 | 0.011 | 0.02 | 0.02 | 0.02 |
| 600 | 0.586 | −1.097 | 0.566 | 0.565 | −1.127 | 0.011 | 0.01 | 0.01 | 0.01 |
| 569 | 0.610 | −1.138 | 0.593 | 0.590 | −1.165 | 0.010 | 0.01 | 0.01 | 0.01 |
| 543 | 0.635 | −1.179 | 0.621 | 0.614 | −1.204 | 0.009 | 0.01 | 0.01 | 0.01 |
| 520 | 0.658 | −1.213 | 0.647 | 0.639 | −1.237 | 0.009 | 0.01 | 0.01 | 0.01 |
| 491 | 0.684 | −1.255 | 0.675 | 0.665 | −1.277 | 0.008 | 0.01 | 0.01 | 0.01 |
| 465 | 0.713 | −1.297 | 0.706 | 0.694 | −1.318 | 0.007 | 0.01 | 0.01 | 0.01 |
| 450 | 0.730 | −1.321 | 0.724 | 0.712 | −1.340 | 0.007 | 0.01 | 0.01 | 0.01 |
| 439 | 0.740 | −1.337 | 0.735 | 0.723 | −1.355 | 0.007 | 0.01 | 0.01 | 0.01 |
| 414 | 0.770 | −1.380 | 0.766 | 0.755 | −1.397 | 0.006 | 0.01 | 0.01 | 0.01 |
| 390 | 0.796 | −1.418 | 0.793 | 0.784 | −1.432 | 0.005 | 0.01 | 0.01 | 0.01 |
| 340 | 0.856 | −1.495 | 0.855 | 0.847 | −1.505 | 0.004 | 0.01 | 0.01 | 0.01 |
| 300 | 0.905 | −1.556 | 0.905 | 0.899 | −1.562 | 0.002 | 0.00 | 0.00 | 0.00 |
| 260 | 0.939 | −1.598 | 0.938 | 0.935 | −1.601 | 0.002 | 0.00 | 0.00 | 0.00 |
| 225 | 0.968 | −1.632 | 0.968 | 0.967 | −1.633 | 0.001 | 0.00 | 0.00 | 0.00 |
| 195 | 0.983 | −1.649 | 0.983 | 0.983 | −1.649 | 0.000 | 0.00 | 0.00 | 0.00 |
| 170 | 0.992 | −1.658 | 0.992 | 0.992 | −1.659 | 0.000 | 0.00 | 0.00 | 0.00 |
| 145 | 0.995 | −1.661 | 0.995 | 0.995 | −1.662 | 0.000 | 0.00 | 0.00 | 0.00 |
| 125 | 0.998 | −1.665 | 0.998 | 0.998 | −1.665 | 0.000 | 0.00 | 0.00 | 0.00 |
| 105 | 0.999 | −1.666 | 0.999 | 0.999 | −1.666 | 0.000 | 0.00 | 0.00 | 0.00 |
| 90 | 0.999 | −1.666 | 0.999 | 0.999 | −1.666 | 0.000 | 0.00 | 0.00 | 0.00 |
| 75 | 0.999 | −1.666 | 0.999 | 0.999 | −1.666 | 0.000 | 0.00 | 0.00 | 0.00 |
| 62 | 0.999 | −1.666 | 0.999 | 0.999 | −1.666 | 0.000 | 0.00 | 0.00 | 0.00 |
| 50 | 1.000 | −1.667 | 1.000 | 1.000 | −1.667 | 0.000 | 0.00 | 0.00 | 0.00 |
| 40 | 1.000 | −1.667 | 1.000 | 1.000 | −1.667 | 0.000 | 0.00 | 0.00 | 0.00 |

The three sizes side by side, as 4×4×2 / 6×6×2 / 6×6×6 cells, with about 2667 / 704 / 123 kept sweeps at each temperature. A larger box whose energy stays above a smaller one's may have fallen out of equilibrium, and its entropy is then too high
| T (K) | Energy (meV/atom) | Heat capacity (k per shared site) | Strongest wave of Si/Sn |
| --- | --- | --- | --- |
| 40000 | 13.88 / 13.90 / 13.88 | 0.00 / 0.00 / 0.00 | 0.10 / 0.05 / 0.02 |
| 16000 | 13.46 / 13.48 / 13.48 | 0.00 / 0.00 / 0.00 | 0.10 / 0.05 / 0.02 |
| 9000 | 12.96 / 12.96 / 12.97 | 0.01 / 0.01 / 0.01 | 0.10 / 0.05 / 0.02 |
| 6000 | 12.34 / 12.34 / 12.35 | 0.01 / 0.01 / 0.01 | 0.10 / 0.05 / 0.02 |
| 4000 | 11.46 / 11.46 / 11.47 | 0.03 / 0.03 / 0.03 | 0.10 / 0.05 / 0.02 |
| 3000 | 10.67 / 10.66 / 10.65 | 0.04 / 0.04 / 0.04 | 0.10 / 0.05 / 0.02 |
| 2400 | 9.85 / 9.87 / 9.87 | 0.06 / 0.06 / 0.06 | 0.10 / 0.05 / 0.02 |
| 2000 | 9.11 / 9.13 / 9.11 | 0.09 / 0.09 / 0.09 | 0.10 / 0.05 / 0.02 |
| 1700 | 8.40 / 8.41 / 8.41 | 0.11 / 0.11 / 0.11 | 0.10 / 0.05 / 0.02 |
| 1450 | 7.58 / 7.64 / 7.63 | 0.14 / 0.14 / 0.12 | 0.09 / 0.05 / 0.02 |
| 1200 | 6.62 / 6.65 / 6.66 | 0.18 / 0.18 / 0.18 | 0.09 / 0.04 / 0.02 |
| 1050 | 5.94 / 5.94 / 5.98 | 0.21 / 0.20 / 0.21 | 0.08 / 0.04 / 0.02 |
| 900 | 5.12 / 5.13 / 5.13 | 0.24 / 0.23 / 0.23 | 0.07 / 0.04 / 0.01 |
| 780 | 4.35 / 4.38 / 4.41 | 0.26 / 0.26 / 0.26 | 0.07 / 0.03 / 0.01 |
| 680 | 3.68 / 3.71 / 3.72 | 0.29 / 0.28 / 0.29 | 0.06 / 0.03 / 0.01 |
| 646 | 3.46 / 3.47 / 3.47 | 0.29 / 0.29 / 0.29 | 0.06 / 0.03 / 0.01 |
| 620 | 3.26 / 3.28 / 3.29 | 0.29 / 0.29 / 0.28 | 0.05 / 0.03 / 0.01 |
| 600 | 3.12 / 3.14 / 3.14 | 0.30 / 0.30 / 0.30 | 0.05 / 0.03 / 0.01 |
| 569 | 2.88 / 2.91 / 2.92 | 0.31 / 0.30 / 0.29 | 0.05 / 0.03 / 0.01 |
| 543 | 2.70 / 2.72 / 2.72 | 0.31 / 0.30 / 0.30 | 0.05 / 0.02 / 0.01 |
| 520 | 2.52 / 2.54 / 2.55 | 0.30 / 0.31 / 0.30 | 0.04 / 0.02 / 0.01 |
| 491 | 2.30 / 2.32 / 2.34 | 0.30 / 0.30 / 0.31 | 0.04 / 0.02 / 0.01 |
| 465 | 2.10 / 2.13 / 2.14 | 0.29 / 0.31 / 0.30 | 0.03 / 0.02 / 0.01 |
| 450 | 2.01 / 2.02 / 2.02 | 0.31 / 0.30 / 0.28 | 0.03 / 0.02 / 0.01 |
| 439 | 1.92 / 1.93 / 1.95 | 0.30 / 0.30 / 0.29 | 0.03 / 0.02 / 0.01 |
| 414 | 1.73 / 1.75 / 1.76 | 0.29 / 0.29 / 0.30 | 0.03 / 0.02 / 0.01 |
| 390 | 1.57 / 1.58 / 1.60 | 0.28 / 0.29 / 0.27 | 0.02 / 0.01 / 0.01 |
| 340 | 1.22 / 1.23 / 1.26 | 0.27 / 0.25 / 0.23 | 0.02 / 0.01 / 0.00 |
| 300 | 0.98 / 0.99 / 1.01 | 0.25 / 0.22 / 0.17 | 0.01 / 0.01 / 0.00 |
| 260 | 0.75 / 0.81 / 0.84 | 0.18 / 0.20 / 0.12 | 0.00 / 0.00 / 0.00 |
| 225 | 0.63 / 0.68 / 0.70 | 0.10 / 0.09 / 0.06 | 0.00 / 0.00 / 0.00 |
| 195 | 0.57 / 0.58 / 0.63 | 0.02 / 0.04 / 0.03 | 0.00 / 0.00 / 0.00 |
| 170 | 0.56 / 0.57 / 0.59 | 0.01 / 0.02 / 0.01 | 0.00 / 0.00 / 0.00 |
| 145 | 0.56 / 0.56 / 0.58 | 0.00 / 0.00 / 0.01 | 0.00 / 0.00 / 0.00 |
| 125 | 0.56 / 0.56 / 0.56 | 0.00 / 0.00 / 0.00 | 0.00 / 0.00 / 0.00 |
| 105 | 0.56 / 0.56 / 0.56 | 0.00 / 0.00 / 0.00 | 0.00 / 0.00 / 0.00 |
| 90 | 0.56 / 0.56 / 0.56 | 0.00 / 0.00 / 0.00 | 0.00 / 0.00 / 0.00 |
| 75 | 0.56 / 0.56 / 0.56 | 0.00 / 0.00 / 0.00 | 0.00 / 0.00 / 0.00 |
| 62 | 0.56 / 0.56 / 0.56 | 0.00 / 0.00 / 0.00 | 0.00 / 0.00 / 0.00 |
| 50 | 0.56 / 0.56 / 0.56 | 0.00 / 0.00 / 0.01 | 0.00 / 0.00 / 0.00 |
| 40 | 0.56 / 0.56 / 0.56 | 0.00 / 0.00 / 0.00 | 0.00 / 0.00 / 0.00 |
